# A search for the first reaction for F1-1: CrGaS3O12

Its self-consistent runs, the preliminary ones and those for corrections included. Energies and band edges depend on the cutoff and k-points, and different programs and functionals share no zero
| Program | Functional | Cutoff (eV) | Cell | Å³/atom | k-points | Energy (eV) | Pressure (GPa) | Largest force (eV/Å) |
| --- | --- | --- | --- | --- | --- | --- | --- | --- |
| VASP | r2scan+rvv10 (spin) | 500 | S2O4 | 20.294 | 12 | −45.03893 |  | 0.1771 |
| VASP | r2scan+rvv10 | 600 | S2O4 | 16.910 | 12 | −45.15052 | −0.044 | 0.0152 |
| VASP | r2scan+rvv10 | 600 | S2O4 | 16.911 | 12 | −45.15011 | 0.001 | 0.0002 |
| VASP | r2scan+rvv10 | 600 | S2O4 | 16.911 | 42 | −45.15017 | −0.020 | 0.0004 |
| VASP | r2scan+rvv10 (spin) | 500 | Cr4S4O20 | 11.253 | 8 | −260.35743 |  | 0.3457 |
| VASP | r2scan+rvv10 (spin) | 600 | Cr4S4O20 | 10.891 | 8 | −260.70029 | 0.052 | 0.0203 |
| VASP | r2scan+rvv10 (spin) | 600 | Cr4S4O20 | 10.891 | 35 | −260.57648 | 0.121 | 0.0376 |
| VASP | r2scan+rvv10 | 500 | Cr4S4O20 | 10.891 | 16 | −255.51256 |  | 0.3279 |
| VASP | r2scan+rvv10 (spin) | 500 | Cr4S4O20 | 10.891 | 16 | −260.32650 |  | 0.1121 |
| VASP | r2scan+rvv10 (spin) | 500 | Cr4S4O20 | 10.891 | 16 | −259.05680 |  | 0.3895 |
| VASP | r2scan+rvv10 (spin) | 500 | Cr4S4O20 | 10.891 | 16 | −260.33361 |  | 0.1230 |
| VASP | r2scan+rvv10 (spin) | 500 | Cr4S4O20 | 10.891 | 16 | −259.04476 |  | 0.3866 |
| VASP | r2scan+rvv10 (spin) | 500 | Cr4S4O20 | 12.428 | 12 | −257.30930 |  | 2.2167 |
| VASP | r2scan+rvv10 (spin) | 500 | Cr4S4O20 | 12.428 | 12 | −255.87574 |  | 2.1833 |
| VASP | r2scan+rvv10 (spin) | 500 | Cr4S4O20 | 12.428 | 12 | −257.30831 |  | 2.2150 |
| VASP | r2scan+rvv10 (spin) | 600 | Cr4S4O20 | 10.891 | 20 | −260.56756 | 0.115 | 0.0754 |
| VASP | r2scan+rvv10 (spin) | 500 | Si12O26 | 24.976 | 4 | −353.94019 |  | 2.5350 |
| VASP | r2scan+rvv10 (spin) | 600 | Si12O26 | 21.067 | 4 | −354.52095 | −0.009 | 0.0244 |
| VASP | r2scan+rvv10 (spin) | 600 | Si12O26 | 21.026 | 4 | −354.52001 | 0.005 | 0.0098 |
| VASP | r2scan+rvv10 | 500 | Si12O26 | 21.026 | 4 | −350.93847 |  | 1.7746 |
| VASP | r2scan+rvv10 (spin) | 500 | Si12O26 | 21.026 | 4 | −354.55595 |  | 0.0176 |
| VASP | r2scan+rvv10 (spin) | 500 | Si12O26 | 21.026 | 4 | −354.55142 |  | 0.0172 |
| VASP | r2scan+rvv10 (spin) | 500 | Si12O26 | 21.026 | 4 | −354.55233 |  | 0.0176 |
| VASP | r2scan+rvv10 (spin) | 500 | Si12O26 | 21.026 | 4 | −354.55382 |  | 0.0175 |
| VASP | r2scan+rvv10 (spin) | 600 | Si12O26 | 21.026 | 13 | −354.52009 | −0.007 | 0.0098 |
| VASP | r2scan+rvv10 (spin) | 500 | Si12O26 | 24.976 | 7 | −353.94165 |  | 2.5229 |
| VASP | r2scan+rvv10 (spin) | 500 | Si12O26 | 24.976 | 7 | −353.94156 |  | 2.5224 |
| VASP | r2scan+rvv10 (spin) | 500 | Si12O26 | 24.976 | 7 | −353.94236 |  | 2.5099 |
| VASP | r2scan+rvv10 (spin) | 500 | Si12O26 | 24.976 | 7 | −353.94170 |  | 2.5090 |
| VASP | r2scan+rvv10 (spin) | 600 | Si12O26 | 21.121 | 4 | −354.51624 | −0.035 | 0.0216 |
| VASP | r2scan+rvv10 (spin) | 600 | Si12O26 | 21.027 | 4 | −354.51550 | 0.022 | 0.0141 |
| VASP | r2scan+rvv10 (spin) | 500 | Si10O16 | 19.037 | 7 | −242.55733 |  | 0.3786 |
| VASP | r2scan+rvv10 | 600 | Si10O16 | 17.396 | 6 | −242.94295 | −0.147 | 0.3953 |
| VASP | r2scan+rvv10 | 600 | Si10O16 | 17.240 | 7 | −242.96204 | 0.020 | 0.0241 |
| VASP | r2scan+rvv10 | 600 | Si10O16 | 17.240 | 26 | −242.96233 | 0.017 | 0.0239 |
| VASP | r2scan+rvv10 (spin) | 500 | Si3O6 | 12.652 | 13 | −88.07432 |  | 0.0494 |
| VASP | r2scan+rvv10 | 600 | Si3O6 | 12.206 | 7 | −88.09408 | −0.076 | 0.0245 |
| VASP | r2scan+rvv10 | 600 | Si3O6 | 12.206 | 27 | −88.09413 | −0.072 | 0.0242 |
| VASP | r2scan+rvv10 (spin) | 500 | Si3O6 | 12.651 | 13 | −88.07486 |  | 0.0478 |
| VASP | r2scan+rvv10 | 600 | Si3O6 | 12.202 | 7 | −88.09402 | −0.085 | 0.0251 |
| VASP | r2scan+rvv10 | 600 | Si3O6 | 12.202 | 27 | −88.09409 | −0.086 | 0.0251 |
| VASP | r2scan+rvv10 (spin) | 500 | Si6O12 | 12.727 | 9 | −176.09849 |  | 0.1143 |
| VASP | r2scan+rvv10 | 600 | Si6O12 | 12.127 | 9 | −176.16786 | 0.058 | 0.0093 |
| VASP | r2scan+rvv10 | 600 | Si6O12 | 12.127 | 35 | −176.16779 | 0.035 | 0.0099 |
| VASP | r2scan+rvv10 (spin) | 500 | Cr4O6 | 9.773 | 13 | −125.14555 |  | 0.0436 |
| VASP | r2scan+rvv10 (spin) | 600 | Cr4O6 | 9.686 | 10 | −125.20748 | 0.102 | 0.0005 |
| VASP | r2scan+rvv10 | 500 | Cr4O6 | 9.686 | 13 | −117.00098 |  | 1.2994 |
| VASP | r2scan+rvv10 (spin) | 500 | Cr4O6 | 9.686 | 13 | −125.14691 |  | 0.0029 |
| VASP | r2scan+rvv10 (spin) | 500 | Cr4O6 | 9.686 | 13 | −125.13954 |  | 0.4577 |
| VASP | r2scan+rvv10 (spin) | 500 | Cr4O6 | 9.686 | 13 | −125.25606 |  | 0.2017 |
| VASP | r2scan+rvv10 (spin) | 500 | Cr4O6 | 9.686 | 13 | −125.39213 |  | 0.3998 |
| VASP | r2scan+rvv10 (spin) | 500 | Cr8O12 | 9.686 | 16 | −250.62409 |  | 0.5019 |
| VASP | r2scan+rvv10 (spin) | 600 | Cr4O6 | 9.569 | 10 | −125.51719 | 0.011 | 0.0075 |
| VASP | r2scan+rvv10 (spin) | 600 | Cr8O12 | 9.587 | 8 | −250.88161 | 0.011 | 0.0080 |
| VASP | r2scan+rvv10 (spin) | 500 | Si2S1O7 | 14.827 | 12 | −88.44787 |  | 0.1630 |
| VASP | r2scan+rvv10 | 600 | Si2S1O7 | 14.140 | 10 | −88.49451 | −0.040 | 0.0175 |
| VASP | r2scan+rvv10 | 600 | Si2S1O7 | 14.140 | 46 | −88.49574 | −0.009 | 0.0178 |
| VASP | r2scan+rvv10 (spin) | 500 | Si1S2O8 | 11.254 | 9 | −89.19389 |  | 0.1515 |
| VASP | r2scan+rvv10 | 600 | Si1S2O8 | 11.065 | 8 | −89.24992 | 0.009 | 0.0046 |
| VASP | r2scan+rvv10 | 600 | Si1S2O8 | 11.065 | 35 | −89.24993 | −0.042 | 0.0044 |
| VASP | r2scan+rvv10 (spin) | 500 | Ga4Si4O14 | 11.003 | 11 | −216.56552 |  | 0.0994 |
| VASP | r2scan+rvv10 | 600 | Ga4Si4O14 | 10.849 | 7 | −216.60653 | −0.034 | 0.0277 |
| VASP | r2scan+rvv10 | 600 | Ga4Si4O14 | 10.849 | 32 | −216.60988 | −0.031 | 0.0276 |
